# A search under pressure: RbYbAu3

DFT here is VASP in r²SCAN+rVV10.

S2 at 10 GPa, as DFT relaxed it:
R-3m; a 4.690, b 4.690, c 33.184, α 90.0, β 90.0, γ 120.0
Rb 6c 0.667 0.333 0.980
Yb 6c 0.667 0.333 0.786
Au 6c 0.000 0.000 0.748
Au 6c 0.333 0.667 0.743
Au 6c 0.333 0.667 0.832
Rb has 7 Au at 3.28–3.38 Å; Yb has 12 Au at 2.99–3.16 Å; Au–Au contacts of 2.71–2.94 Å.

VASP's OSZICAR for S2 at 10 GPa, and the stress from its OUTCAR, to which the script adds a correction for the finite basis (the Pulay stress):
DAV:  38    -0.402283691843E+03    0.95757E-03   -0.45611E-04 43080   0.231E-01    0.127E+01
DAV:  39    -0.402280714831E+03    0.29770E-02   -0.60559E-04 40866   0.553E-01    0.123E+01
DAV:  40    -0.402299166748E+03   -0.18452E-01   -0.47168E-03 34851   0.132E+00    0.140E+01
DAV:  41    -0.402291165773E+03    0.80010E-02   -0.19821E-03 43035   0.770E-01    0.119E+01
DAV:  42    -0.402286094323E+03    0.50715E-02   -0.91706E-04 38391   0.478E-01    0.112E+01
DAV:  43    -0.402287578615E+03   -0.14843E-02   -0.29453E-04 42270   0.312E-01    0.111E+01
DAV:  44    -0.402287849005E+03   -0.27039E-03   -0.17285E-04 38310   0.151E-01    0.109E+01
DAV:  45    -0.402291811769E+03   -0.39628E-02   -0.35921E-04 38472   0.575E-01    0.119E+01
DAV:  46    -0.402287826993E+03    0.39848E-02   -0.24244E-04 38562   0.488E-01    0.112E+01
DAV:  47    -0.402279373380E+03    0.84536E-02   -0.10801E-03 39804   0.586E-01    0.114E+01
DAV:  48    -0.402252550068E+03    0.26823E-01   -0.16837E-02 34971   0.239E+00    0.117E+01
DAV:  49    -0.402255098788E+03   -0.25487E-02   -0.52636E-03 42522   0.148E+00    0.126E+01
DAV:  50    -0.402269470079E+03   -0.14371E-01   -0.60795E-03 38769   0.160E+00    0.128E+01
DAV:  51    -0.402266748468E+03    0.27216E-02   -0.18226E-03 44826   0.463E-01    0.127E+01
DAV:  52    -0.403141129211E+03   -0.87438E+00   -0.14690E+00 34314   0.279E+01    0.337E+01
DAV:  53    -0.402842173701E+03    0.29896E+00   -0.25638E-01 38904   0.972E+00    0.303E+01
DAV:  54    -0.402636861292E+03    0.20531E+00   -0.11961E-01 37905   0.712E+00    0.296E+01
DAV:  55    -0.402642348645E+03   -0.54874E-02   -0.54697E-02 40290   0.196E+00    0.286E+01
DAV:  56    -0.402581196179E+03    0.61152E-01   -0.10047E-02 35139   0.255E+00    0.279E+01
DAV:  57    -0.402442377001E+03    0.13882E+00   -0.36052E-02 37071   0.470E+00    0.264E+01
DAV:  58    -0.402360856279E+03    0.81521E-01   -0.36018E-02 44133   0.322E+00    0.265E+01
DAV:  59    -0.402324532236E+03    0.36324E-01   -0.15341E-02 42765   0.182E+00    0.264E+01
DAV:  60    -0.402308496645E+03    0.16036E-01   -0.72665E-03 44862   0.972E-01    0.262E+01
DAV:  61    -0.402254185144E+03    0.54312E-01   -0.18593E-02 40020   0.348E+00    0.247E+01
DAV:  62    -0.402350198473E+03   -0.96013E-01   -0.30611E-01 34908   0.116E+01    0.165E+01
DAV:  63    -0.402552898878E+03   -0.20270E+00   -0.16895E-01 43854   0.425E+00    0.174E+01
DAV:  64    -0.403284263629E+03   -0.73136E+00   -0.29062E-01 37455   0.717E+00    0.215E+01
DAV:  65    -0.403180688143E+03    0.10358E+00   -0.81880E-02 43584   0.170E+00    0.216E+01
DAV:  66    -0.402245138232E+03    0.93555E+00   -0.44046E-01 38868   0.126E+01    0.167E+01
DAV:  67    -0.402233509566E+03    0.11629E-01   -0.24533E-01 41892   0.681E+00    0.131E+01
DAV:  68    -0.402253047258E+03   -0.19538E-01   -0.68775E-02 42603   0.276E+00    0.101E+01
DAV:  69    -0.402223968757E+03    0.29079E-01   -0.71616E-02 38895   0.548E+00    0.566E+00
DAV:  70    -0.402225795400E+03   -0.18266E-02   -0.13182E-02 44277   0.143E+00    0.530E+00
DAV:  71    -0.402239029417E+03   -0.13234E-01   -0.13383E-02 39867   0.251E+00    0.569E+00
DAV:  72    -0.402434152955E+03   -0.19512E+00   -0.16976E-01 35538   0.109E+01    0.514E+00
DAV:  73    -0.402425096236E+03    0.90567E-02   -0.85334E-02 43602   0.276E+00    0.628E+00
DAV:  74    -0.402329940298E+03    0.95156E-01   -0.34691E-02 38868   0.431E+00    0.465E+00
DAV:  75    -0.402308296985E+03    0.21643E-01   -0.10518E-02 43368   0.161E+00    0.449E+00
DAV:  76    -0.402279250809E+03    0.29046E-01   -0.68616E-03 37329   0.180E+00    0.399E+00
DAV:  77    -0.402243151685E+03    0.36099E-01   -0.17006E-02 40938   0.272E+00    0.327E+00
DAV:  78    -0.402226135510E+03    0.17016E-01   -0.23778E-02 40893   0.327E+00    0.288E+00
DAV:  79    -0.402226855656E+03   -0.72015E-03   -0.16094E-02 43191   0.830E-01    0.268E+00
DAV:  80    -0.402227217867E+03   -0.36221E-03   -0.40315E-03 44322   0.637E-01    0.277E+00
DAV:  81    -0.402226872619E+03    0.34525E-03   -0.70899E-04 40794   0.615E-01    0.286E+00
DAV:  82    -0.402368934040E+03   -0.14206E+00   -0.98074E-02 34908   0.786E+00    0.673E+00
DAV:  83    -0.402367386051E+03    0.15480E-02   -0.34208E-02 42153   0.136E+00    0.613E+00
DAV:  84    -0.402242188152E+03    0.12520E+00   -0.50660E-02 37428   0.442E+00    0.228E+00
DAV:  85    -0.402222911961E+03    0.19276E-01   -0.31388E-02 43584   0.287E+00    0.230E+00
DAV:  86    -0.402225480004E+03   -0.25680E-02   -0.84045E-03 42315   0.866E-01    0.288E+00
DAV:  87    -0.402224316954E+03    0.11631E-02   -0.18349E-03 40644   0.648E-01    0.204E+00
DAV:  88    -0.402225626233E+03   -0.13093E-02   -0.11499E-03 37452   0.558E-01    0.212E+00
DAV:  89    -0.402226082639E+03   -0.45641E-03   -0.20706E-04 40092   0.279E-01    0.203E+00
DAV:  90    -0.402225696686E+03    0.38595E-03   -0.24263E-04 39003   0.203E-01    0.151E+00
DAV:  91    -0.402225086283E+03    0.61040E-03   -0.13989E-04 38607   0.253E-01    0.124E+00
DAV:  92    -0.402223897358E+03    0.11889E-02   -0.11615E-03 25161   0.801E-01    0.103E+00
DAV:  93    -0.402224125016E+03   -0.22766E-03   -0.77158E-04 40677   0.397E-01    0.101E+00
DAV:  94    -0.402224165414E+03   -0.40398E-04   -0.37626E-04 38697   0.114E-01    0.107E+00
DAV:  95    -0.402224156013E+03    0.94011E-05   -0.54807E-05 29391   0.514E-02    0.105E+00
DAV:  96    -0.402224156676E+03   -0.66261E-06   -0.61518E-06 21966   0.200E-02
   1 F= -.40222416E+03 E0= -.40221172E+03  d E =-.248752E-01
  in kB      75.58969    75.58969    86.60167     0.00000    -0.00000     0.00000
  external pressure =       79.26 kB  Pullay stress =        0.00 kB

S1 at 10 GPa, as DFT relaxed it:
Pmmn (origin choice 1); a 4.718, b 5.407, c 8.682, α 90.0, β 90.0, γ 90.0
Rb 2a 0.000 0.000 0.956
Yb 2a 0.000 0.000 0.568
Au 4e 0.500 0.243 0.717
Au 2b 0.000 0.500 0.686
Rb has 8 Au at 3.16–3.58 Å; Yb has 10 Au at 2.84–3.23 Å; Au–Au contacts of 2.63–2.78 Å.

VASP's OSZICAR for S1 at 10 GPa, and the stress from its OUTCAR, to which the script adds a correction for the finite basis (the Pulay stress):
       N       E                     dE             d eps       ncg     rms          rms(c)
DAV:   1     0.441939981058E+04    0.44194E+04   -0.87515E+04 17370   0.853E+03
DAV:   2     0.106338599267E+04   -0.33560E+04   -0.31903E+04 14390   0.241E+03
DAV:   3    -0.144499549196E+03   -0.12079E+04   -0.11580E+04 15700   0.857E+02
DAV:   4    -0.435275920860E+03   -0.29078E+03   -0.27024E+03 18640   0.406E+02
DAV:   5    -0.481531133869E+03   -0.46255E+02   -0.43547E+02 19790   0.162E+02
DAV:   6    -0.490096926593E+03   -0.85658E+01   -0.83895E+01 20040   0.824E+01    0.272E+02
DAV:   7    -0.407727493988E+03    0.82369E+02   -0.42567E+01 17830   0.744E+01    0.137E+02
DAV:   8    -0.404618184331E+03    0.31093E+01   -0.12269E+01 20150   0.522E+01    0.572E+01
DAV:   9    -0.403542365737E+03    0.10758E+01   -0.57376E+00 19820   0.182E+01    0.386E+01
DAV:  10    -0.402698258063E+03    0.84411E+00   -0.48487E+00 19110   0.280E+01    0.344E+01
DAV:  11    -0.402822221271E+03   -0.12396E+00   -0.83398E-01 20090   0.722E+00    0.365E+01
DAV:  12    -0.402815202952E+03    0.70183E-02   -0.16642E-01 19350   0.416E+00    0.396E+01
DAV:  13    -0.402879765405E+03   -0.64562E-01   -0.12079E+00 19270   0.104E+01    0.229E+01
DAV:  14    -0.402607920322E+03    0.27185E+00   -0.61917E-01 18010   0.151E+01    0.648E+00
DAV:  15    -0.402688941680E+03   -0.81021E-01   -0.28205E-01 19680   0.459E+00    0.939E+00
DAV:  16    -0.402671731039E+03    0.17211E-01   -0.50364E-02 20160   0.187E+00    0.869E+00
DAV:  17    -0.402734909121E+03   -0.63178E-01   -0.33970E-02 18110   0.288E+00    0.108E+01
DAV:  18    -0.402819621125E+03   -0.84712E-01   -0.48834E-02 16520   0.283E+00    0.128E+01
DAV:  19    -0.402880909775E+03   -0.61289E-01   -0.27411E-02 18070   0.230E+00    0.115E+01
DAV:  20    -0.402605350609E+03    0.27556E+00   -0.18504E-01 18430   0.838E+00    0.638E+00
DAV:  21    -0.402612380290E+03   -0.70297E-02   -0.72963E-02 20100   0.237E+00    0.436E+00
DAV:  22    -0.402615525352E+03   -0.31451E-02   -0.13096E-02 20140   0.834E-01    0.603E+00
DAV:  23    -0.402615736709E+03   -0.21136E-03   -0.19874E-03 19650   0.445E-01    0.587E+00
DAV:  24    -0.402618273050E+03   -0.25363E-02   -0.67096E-04 19970   0.361E-01    0.624E+00
DAV:  25    -0.402618280550E+03   -0.75004E-05   -0.57725E-04 19110   0.127E-01    0.636E+00
DAV:  26    -0.402617807072E+03    0.47348E-03   -0.78328E-04 17870   0.483E-01    0.600E+00
DAV:  27    -0.402609736473E+03    0.80706E-02   -0.13707E-02 19180   0.172E+00    0.366E+00
DAV:  28    -0.402608959949E+03    0.77652E-03   -0.53287E-03 19660   0.944E-01    0.384E+00
DAV:  29    -0.402609227002E+03   -0.26705E-03   -0.17842E-03 19850   0.552E-01    0.308E+00
DAV:  30    -0.402609129549E+03    0.97453E-04   -0.18585E-03 19960   0.380E-01    0.200E+00
DAV:  31    -0.402609182382E+03   -0.52833E-04   -0.85482E-04 15520   0.479E-01    0.141E+00
DAV:  32    -0.402609238197E+03   -0.55815E-04   -0.41091E-04 19550   0.145E-01    0.121E+00
DAV:  33    -0.402609161545E+03    0.76652E-04   -0.92581E-05 15040   0.132E-01    0.117E+00
DAV:  34    -0.402609141312E+03    0.20233E-04   -0.14266E-05 10300   0.561E-02    0.116E+00
DAV:  35    -0.402609159772E+03   -0.18460E-04   -0.36498E-05 13010   0.137E-01    0.104E+00
DAV:  36    -0.402609281206E+03   -0.12143E-03   -0.35612E-04 19680   0.299E-01    0.724E-01
DAV:  37    -0.402609279267E+03    0.19387E-05   -0.21844E-04 17210   0.160E-01    0.867E-01
DAV:  38    -0.402609269367E+03    0.99005E-05   -0.55399E-05 16390   0.673E-02    0.773E-01
DAV:  39    -0.402609224352E+03    0.45014E-04   -0.45837E-05 13200   0.121E-01    0.105E+00
DAV:  40    -0.402609152230E+03    0.72122E-04   -0.68877E-05 14160   0.140E-01    0.775E-01
DAV:  41    -0.402609130317E+03    0.21914E-04   -0.27133E-05 11340   0.704E-02    0.569E-01
DAV:  42    -0.402609106308E+03    0.24009E-04   -0.38461E-05 13950   0.887E-02    0.320E-01
DAV:  43    -0.402609102364E+03    0.39439E-05   -0.15397E-05 10890   0.535E-02    0.294E-01
DAV:  44    -0.402609098063E+03    0.43002E-05   -0.40595E-06  5935   0.344E-02    0.259E-01
DAV:  45    -0.402609091993E+03    0.60707E-05   -0.68163E-06  7305   0.602E-02    0.194E-01
DAV:  46    -0.402609089281E+03    0.27114E-05   -0.13638E-05  9925   0.731E-02
   1 F= -.40260909E+03 E0= -.40259244E+03  d E =-.333004E-01
  in kB      90.44020   105.28355    96.72540     0.00000     0.00000     0.00000
  external pressure =       97.48 kB  Pullay stress =        0.00 kB

YbAu2 at 10 GPa, as DFT relaxed it:
I4/mmm; a 3.554, b 3.554, c 8.886, α 90.0, β 90.0, γ 90.0
Yb 2a 0.000 0.000 0.000
Au 4e 0.000 0.000 0.667
Yb has 10 Au at 2.92–2.96 Å; Au–Au contacts of 2.91–2.97 Å.

VASP's OSZICAR for YbAu2 at 10 GPa, and the stress from its OUTCAR, to which the script adds a correction for the finite basis (the Pulay stress):
       N       E                     dE             d eps       ncg     rms          rms(c)
DAV:   1    -0.135900315014E+03   -0.13590E+03   -0.11154E+00 27408   0.154E+01    0.536E+00
DAV:   2    -0.135939600076E+03   -0.39285E-01   -0.96357E-01 29456   0.123E+01    0.528E+00
DAV:   3    -0.135878103901E+03    0.61496E-01   -0.66010E-01 30648   0.983E+00    0.428E+00
DAV:   4    -0.135870101627E+03    0.80023E-02   -0.77692E-02 33952   0.415E+00    0.213E+00
DAV:   5    -0.135870214351E+03   -0.11272E-03   -0.70264E-03 32720   0.115E+00    0.767E-01
DAV:   6    -0.135869425308E+03    0.78904E-03   -0.42202E-03 33688   0.117E+00    0.204E-01
DAV:   7    -0.135869427301E+03   -0.19926E-05   -0.41755E-04 33720   0.211E-01    0.171E-01
DAV:   8    -0.135869426207E+03    0.10936E-05   -0.51533E-05 34636   0.777E-02    0.161E-01
DAV:   9    -0.135869428354E+03   -0.21469E-05   -0.70806E-06 29528   0.250E-02    0.167E-01
DAV:  10    -0.135869417084E+03    0.11270E-04   -0.87870E-05 32832   0.175E-01    0.763E-02
DAV:  11    -0.135869420056E+03   -0.29722E-05   -0.13824E-05 28816   0.548E-02    0.507E-02
DAV:  12    -0.135869420053E+03    0.37726E-08   -0.36531E-06 18656   0.260E-02
   1 F= -.13586942E+03 E0= -.13586130E+03  d E =-.162405E-01
  in kB      96.49076    96.49076    93.90677     0.00000     0.00000    -0.00000
  external pressure =       95.63 kB  Pullay stress =        0.00 kB

RbAu at 10 GPa, as DFT relaxed it:
Pbcm; a 6.108, b 11.887, c 5.407, α 90.0, β 90.0, γ 90.0
Rb 4d 0.158 0.514 0.250
Rb 4d 0.414 0.832 0.250
Au 4c 0.942 0.750 0.000
Au 4d 0.661 0.598 0.250
Rb has 8 Au at 3.16–3.63 Å; Au–Au contacts of 2.70–2.84 Å.

VASP's OSZICAR for RbAu at 10 GPa, and the stress from its OUTCAR, to which the script adds a correction for the finite basis (the Pulay stress):
       N       E                     dE             d eps       ncg     rms          rms(c)
DAV:   1    -0.524028322316E+03   -0.52403E+03   -0.65834E+00 14138   0.210E+01    0.767E+01
DAV:   2    -0.524038125996E+03   -0.98037E-02   -0.89733E-01 16192   0.866E+00    0.548E+01
DAV:   3    -0.524059189591E+03   -0.21064E-01   -0.62086E-01 14464   0.536E+00    0.575E+01
DAV:   4    -0.523997957255E+03    0.61232E-01   -0.38811E-01 15544   0.419E+00    0.154E+00
DAV:   5    -0.524007867219E+03   -0.99100E-02   -0.88748E-02 15856   0.197E+00    0.356E+00
DAV:   6    -0.524009687141E+03   -0.18199E-02   -0.20195E-02 15736   0.141E+00    0.325E+00
DAV:   7    -0.524010007558E+03   -0.32042E-03   -0.42829E-03 16280   0.532E-01    0.233E+00
DAV:   8    -0.524010178701E+03   -0.17114E-03   -0.22216E-03 16792   0.283E-01    0.135E+00
DAV:   9    -0.524010223814E+03   -0.45113E-04   -0.61536E-04 13616   0.231E-01    0.166E+00
DAV:  10    -0.524010182711E+03    0.41103E-04   -0.23355E-04 11216   0.945E-02    0.979E-01
DAV:  11    -0.524010168292E+03    0.14419E-04   -0.17647E-04 13824   0.812E-02    0.220E-01
DAV:  12    -0.524010169130E+03   -0.83834E-06   -0.50780E-05  8872   0.526E-02    0.117E-01
DAV:  13    -0.524010167659E+03    0.14712E-05   -0.26064E-05  7336   0.410E-02
   1 F= -.52401017E+03 E0= -.52399901E+03  d E =-.223210E-01
  in kB      96.10341    96.00503   107.01518     0.00000     0.00000     0.00000
  external pressure =       99.71 kB  Pullay stress =        0.00 kB
